# Local structure and the atoms' vibrations: Co12PbO19, polymorph S8

The nominal charges in Co12PbO19 are Co +3, Pb +2 and O -2.

Local structure and the atoms' vibrations of polymorph S8: near contacts, from the learned potential's harmonic phonons
| Pair | Contacts in the primitive cell | Mean length (Å) | Static variance (Å²) | Thermal σ² at 20 K (Å²) | At 300 K | Range of lengths (Å) | Range of σ² at 300 K |
| --- | --- | --- | --- | --- | --- | --- | --- |
| Co–O | 133 | 1.896 | 0.0011 | 0.0025 | 0.0031 | 1.798 to 2.054 | 0.0026 to 0.0057 |
| Pb–O from 2.35 Å | 3 | 2.352 | 0.0000 | 0.0028 | 0.0066 | 2.349 to 2.357 | 0.0066 to 0.0068 |
| Pb–O from 2.56 Å | 6 | 2.567 | 0.0000 | 0.0042 | 0.0120 | 2.562 to 2.573 | 0.0119 to 0.0123 |
| Pb–O from 2.81 Å | 12 | 2.889 | 0.0044 | 0.0061 | 0.0219 | 2.806 to 2.956 | 0.0178 to 0.0260 |

The atoms' vibrations in S8, where β is the reduced partition function ratio for a nominal isotope one unit heavier than the element's mean mass
| Element | Kinetic energy at 300 K (meV) | Mean force constant (N/m) | 1000 ln β per mass unit at 300 K | At 600 K |
| --- | --- | --- | --- | --- |
| O | 57.77 | 271 | 43.22 | 11.77 |
| Co | 47.32 | 431 | 5.51 | 1.46 |
| Pb | 39.27 | 82 | 0.09 | 0.02 |

Limits and warnings
The motion is harmonic, so the peaks are symmetric. These values have no error bar of their own.
The potential has no spins, so magnetic order, its heat capacity and its coupling to the lattice are left out.
For Pb in S8 47% of the rms force isn't harmonic at 600 K, so that element's motion is rough from there.
No separate long-range electric term is added to the phonons, so the splitting of longitudinal from transverse optical modes is missing at Γ and rough near it.

Wall time and hardware
The phonons, the pair distributions and the neutron spectra together, in the learned potential, for S8 (64 atoms in the cell): 155 s on one H100 and 20 CPU cores, both shared with up to five other calculations.
